# A search for the first reaction for S15: GeRh8Au3

Its self-consistent runs, the preliminary ones and those for corrections included. Energies and band edges depend on the program, functional, cutoff and k-points. VASP's pressures are less well converged than its energies
| Program | Functional | Cutoff (eV) | Cell | Å³/atom | k-points | Energy (eV) | Pressure (GPa) | Largest force (eV/Å) |
| --- | --- | --- | --- | --- | --- | --- | --- | --- |
| VASP | r2scan+rvv10 (spin) | 500 | Ge4Rh8 | 13.940 | 12 | −243.11786 |  | 0.0621 |
| VASP | r2scan+rvv10 | 600 | Ge4Rh8 | 13.788 | 16 | −243.17480 | 0.119 | 0.0138 |
| VASP | r2scan+rvv10 (spin) | 500 | Ge4Rh8 | 13.788 | 36 | −243.09389 |  | 0.0559 |
| VASP | r2scan+rvv10 | 500 | Ge4Rh8 | 13.788 | 36 | −243.09363 |  | 0.0565 |
| VASP | r2scan+rvv10 | 600 | Ge4Rh8 | 13.788 | 60 | −243.18850 | 0.081 | 0.0554 |
| VASP | r2scan+rvv10 | 600 | O1H2 | 650.000 | 1 | −15.06425 | −0.002 | 0.0013 |
| VASP | r2scan+rvv10 | 600 | O1H2 | 650.000 | 1 | −15.06426 | −0.002 | 0.0012 |
| VASP | r2scan+rvv10 (spin) | 500 | H24O12 | 7.553 | 6 | −189.25167 |  | 0.1471 |
| VASP | r2scan+rvv10 | 600 | H24O12 | 7.623 | 6 | −189.36414 | 0.038 | 0.0126 |
| VASP | r2scan+rvv10 | 600 | H24O12 | 7.623 | 16 | −189.36338 | −0.244 | 0.0133 |
| VASP | r2scan+rvv10 (spin) | 500 | H24O12 | 7.799 | 6 | −189.14530 |  | 0.1302 |
| VASP | r2scan+rvv10 | 600 | H24O12 | 7.701 | 6 | −189.29033 | 0.054 | 0.0072 |
| VASP | r2scan+rvv10 | 600 | H24O12 | 7.701 | 18 | −189.29000 | −0.189 | 0.0077 |
| VASP | r2scan+rvv10 (spin) | 500 | H8O4 | 6.227 | 12 | −63.04217 |  | 0.1829 |
| VASP | r2scan+rvv10 | 600 | H8O4 | 6.065 | 12 | −63.09342 | 0.128 | 0.0228 |
| VASP | r2scan+rvv10 | 600 | H8O4 | 6.065 | 40 | −63.09322 | −0.156 | 0.0229 |
| VASP | r2scan+rvv10 (spin) | 500 | Rh3H8 | 6.668 | 12 | −96.48110 |  | 0.0313 |
| VASP | r2scan+rvv10 | 600 | Rh3H8 | 6.586 | 21 | −96.54584 | 0.047 | 0.0060 |
| VASP | r2scan+rvv10 | 600 | Rh3H8 | 6.586 | 66 | −96.54490 | 0.060 | 0.0128 |
| VASP | r2scan+rvv10 (spin) | 500 | Rh4H12O12 | 7.419 | 10 | −231.62718 |  | 0.2323 |
| VASP | r2scan+rvv10 | 600 | Rh4H12O12 | 7.263 | 8 | −231.71334 | 0.101 | 0.0231 |
| VASP | r2scan+rvv10 | 600 | Rh4H12O12 | 7.263 | 26 | −231.71592 | 0.098 | 0.0235 |
| VASP | r2scan+rvv10 (spin) | 500 | H2Rh6Ge2 | 11.616 | 12 | −174.51000 |  | 0.2040 |
| VASP | r2scan+rvv10 | 600 | H2Rh6Ge2 | 11.492 | 12 | −174.58540 | 0.096 | 0.0131 |
| VASP | r2scan+rvv10 (spin) | 500 | H2Rh6Ge2 | 11.492 | 27 | −174.51358 |  | 0.0111 |
| VASP | r2scan+rvv10 | 500 | H2Rh6Ge2 | 11.492 | 27 | −174.51358 |  | 0.0131 |
| VASP | r2scan+rvv10 | 600 | H2Rh6Ge2 | 11.492 | 50 | −174.57000 | 0.153 | 0.0226 |
